# The study of a defect in HSE06 for S1: CsZnCuF4

Its self-consistent runs, the preliminary ones and those for corrections included. Energies and band edges depend on the cutoff and k-points, and different programs and functionals share no zero. A gap that is reported also takes in k-points off these meshes
| Program | Functional | Cutoff (eV) | Cell | Å³/atom | k-points | Energy (eV) | Band edges on its mesh (eV) | Pressure (GPa) | Largest force (eV/Å) |
| --- | --- | --- | --- | --- | --- | --- | --- | --- | --- |
| Our DFT code | r2scan+rvv10 | 500 | Cs4Cu4Zn4F16 | 16.087 | 10 | −75522.70652 | 5.9349 7.7145 | −0.192 | 0.0276 |
| Our DFT code | r2scan+rvv10 | 500 | Cs4Cu4Zn4F16 | 16.055 | 10 | −75522.70760 | 5.9593 7.7485 | 0.003 | 0.0029 |
| Our DFT code | r2scan+rvv10 | 500 | Cs4Cu4Zn4F16 | 16.055 | 30 | −75522.70753 | 5.9593 7.7485 | 0.003 | 0.0029 |
| Our DFT code | r2scan (the frozen core as stored) | 500 | Cs4Cu4Zn4F16 | 16.055 | 10 | −75545.79896 | 5.9842 7.8013 | 1.135 | 0.0079 |
| Our DFT code | r2scan (the frozen core as stored) | 500 | Cs4Cu4Zn4F16 | 16.055 | 30 | −75545.79889 | 5.9842 7.8013 | 1.135 | 0.0079 |
| Our DFT code | r2scan (the frozen core as stored) | 500 | Cs4Cu4Zn4F16 | 16.055 | 30 | −75545.79889 | 5.9842 7.8013 |  |  |
| Our DFT code | hse06 (the frozen core as stored) | 500 | Cs4Cu4Zn4F16 | 16.055 | 8 | −75421.74500 | 5.0482 8.2333 |  |  |
| Our DFT code | r2scan (the frozen core as stored) | 500 | Cs4Cu4Zn4F16 | 16.055 | 18 | −75545.79888 | 5.9842 7.8013 | 1.135 | 0.0079 |
| VASP | r2scan | 420 | Cs4Cu4Zn4F16 | 16.055 | 18 | −293.28444 |  | −2.297 | 0.1243 |
| VASP | r2scan+rvv10 | 420 | Cs4Cu4Zn4F16 | 16.055 | 18 | −285.00852 |  | −3.375 | 0.1340 |
| Our DFT code | r2scan | 500 | Cs4Cu4Zn4F16 | 16.055 | 10 | −75545.79621 | 5.9844 7.8018 | 1.143 | 0.0077 |
| Our DFT code | r2scan | 500 | Cs4Cu4Zn4F16 | 16.055 | 30 | −75545.79613 | 5.9845 7.8018 | 1.143 | 0.0077 |
| Our DFT code | r2scan | 500 | Cs4Cu4Zn4F16 | 16.055 | 10 | −75545.79621 | 5.9844 7.8018 |  |  |
| Our DFT code | r2scan | 500 | Cs4Cu4Zn4F16 | 16.055 | 19 | −75545.79608 | 5.9845 7.8018 |  |  |

Its other runs
| Program | Run | Functional | Cutoff or basis | Atoms | k-mesh | Charge | Energy (eV) | Levels round the gap (eV) |
| --- | --- | --- | --- | --- | --- | --- | --- | --- |
| VASP | supercell | pbesol | 300 eV | 56 | one point |  | −232.33311 | 1.233 1.320 3.114 3.594 |
| VASP | supercell | pbesol | 300 eV | 55 | one point | -1 | −226.76671 | 1.221 1.233 2.971 3.458 |
| VASP | supercell | pbesol | 300 eV | 55 | one point | -1 | −226.92263 | 1.007 1.043 2.905 3.251 |
| VASP | supercell | pbesol | 300 eV | 55 | one point | +1 | −228.14277 | 0.083 0.182 0.190 2.682 |
| VASP | supercell | pbesol | 300 eV | 55 | one point | +1 | −228.14425 | 0.094 0.190 0.198 2.693 |
| VASP | supercell | pbesol | 300 eV | 55 | one point | +1 | −228.27720 | 0.376 0.568 0.589 2.809 |
| VASP | supercell | pbesol | 300 eV | 55 | one point | -1 | −226.92198 | 1.019 1.059 2.918 3.264 |
| VASP | supercell | pbesol | 300 eV | 55 | one point |  | −227.84215 | 0.397 0.444 2.771 3.115; 0.597 0.756 0.776 2.842 |
| VASP | supercell | pbesol | 300 eV | 55 | one point |  | −227.67413 | 0.749 0.992 2.811 3.138; 0.882 1.023 1.247 2.887 |
| VASP | supercell | pbesol | 300 eV | 55 | one point |  | −227.83788 | 0.390 0.441 2.764 3.109; 0.591 0.749 0.770 2.836 |
| VASP | supercell | r2scan+rvv10 | 420 eV | 56 | one point |  | −570.02965 | 1.009 1.110 3.178 3.626 |
| VASP | supercell | r2scan+rvv10 | 420 eV | 55 | one point | -1 | −558.17662 | 0.788 0.824 2.956 3.280 |
| VASP | supercell | r2scan+rvv10 | 420 eV | 55 | one point | +1 | −559.15531 | 0.106 0.360 0.384 2.804 |
| VASP | supercell | r2scan+rvv10 | 420 eV | 55 | one point |  | −558.82271 | 0.356 0.769 2.818 3.119; 0.802 0.856 1.234 2.946 |
| VASP | supercell distorted for a carrier | pbesol | 300 eV | 55 | one point | -1 | −226.08527 | 2.019 2.461 2.989 3.398 |
| VASP | supercell distorted for a carrier | pbesol | 300 eV | 55 | one point | -1 | −226.23037 | 1.981 2.406 2.978 3.280 |
| VASP | supercell distorted for a carrier | pbesol | 300 eV | 55 | one point | -1 | −224.91537 | 1.000 1.876 2.683 3.022 |
| VASP | supercell distorted for a carrier | r2scan+rvv10 | 420 eV | 55 | one point | -1 | −557.37782 | 1.980 2.374 3.003 3.288 |
| VASP | supercell | pbesol | 300 eV | 55 | one point | -1 | −226.92278 | 1.019 1.053 2.920 3.270 |
| VASP | supercell | pbesol | 300 eV | 56 | one point |  | −232.32864 | 1.231 1.317 3.111 3.575 |
| VASP | supercell | hse06 | 420 eV | 55 | one point | -1 | −271.33688 | −0.111 −0.064 3.486 3.833 |
| VASP | supercell | hse06 | 420 eV | 56 | one point |  | −276.46926 | 0.108 0.231 3.707 4.171 |
| VASP | supercell | hse06 | 420 eV | 55 | one point |  | −271.57288 | −0.185 −0.112 3.509 3.957; −0.018 0.066 0.450 3.575 |
